# Phonons of CaGaF5 in DFT: Ca3Cr2Ga2O3F18

Calculated with VASP (r²SCAN+rVV10) and phonopy.

## The displacements

| Run | Atom | Displacement (Å) | Energy above the undisplaced cell (meV) | Restoring force over displacement (eV/Å²) | Electronic steps |
| --- | --- | --- | --- | --- | --- |
| 1 | F 1 | 0.0143 0.0059 −0.0127 | −2.14 | 4.805 | 34 |
| 2 | F 1 | 0.0104 0.0117 0.0125 | −0.37 | 12.896 | 27 |
| 3 | F 1 | 0.0162 −0.0117 −0.0000 | −0.71 | 10.886 | 21 |
| 4 | F 7 | 0.0143 0.0059 −0.0127 | −1.79 | 4.365 | 22 |
| 5 | F 7 | 0.0104 0.0117 0.0125 | −0.81 | 11.436 | 35 |
| 6 | F 7 | 0.0162 −0.0117 −0.0000 | 0.09 | 13.299 | 42 |
| 7 | F 25 | 0.0143 0.0059 −0.0127 | 0.07 | 14.607 | 27 |
| 8 | F 25 | 0.0104 0.0117 0.0125 | −1.82 | 5.615 | 26 |
| 9 | F 25 | 0.0162 −0.0117 −0.0000 | −1.39 | 5.631 | 16 |
| 10 | F 37 | 0.0143 0.0059 −0.0127 | −1.20 | 7.922 | 32 |
| 11 | F 37 | 0.0104 0.0117 0.0125 | −1.24 | 6.685 | 21 |
| 12 | F 37 | 0.0162 −0.0117 −0.0000 | −1.60 | 5.553 | 17 |
| 13 | F 43 | 0.0143 0.0059 −0.0127 | −1.92 | 4.501 | 23 |
| 14 | F 43 | 0.0104 0.0117 0.0125 | −1.10 | 7.870 | 24 |
| 15 | F 43 | 0.0162 −0.0117 −0.0000 | −1.00 | 8.933 | 18 |
| 16 | Ca 61 | 0.0143 0.0059 −0.0127 | −1.07 | 8.973 | 22 |
| 17 | Ca 61 | 0.0104 0.0117 0.0125 | −0.88 | 10.160 | 23 |
| 18 | Ca 61 | 0.0162 −0.0117 −0.0000 | −0.36 | 10.142 | 23 |
| 19 | Ga 73 | 0.0143 0.0059 −0.0127 | 1.77 | 21.157 | 17 |
| 20 | Ga 73 | 0.0104 0.0117 0.0125 | 2.52 | 27.146 | 43 |
| 21 | Ga 73 | 0.0162 −0.0117 −0.0000 | 1.85 | 24.930 | 20 |
| 22 | Ga 79 | 0.0143 0.0059 −0.0127 | 0.82 | 18.317 | 16 |
| 23 | Ga 79 | 0.0104 0.0117 0.0125 | 2.22 | 26.078 | 15 |
| 24 | Ga 79 | 0.0162 −0.0117 −0.0000 | 2.74 | 27.893 | 20 |
| 25 | F 1 | −0.0143 −0.0059 0.0127 | −1.70 | 4.840 | 31 |
| 26 | F 1 | −0.0104 −0.0117 −0.0125 | 0.08 | 13.530 | 22 |
| 27 | F 1 | −0.0162 0.0117 0.0000 | −0.45 | 11.231 | 24 |
| 28 | F 7 | −0.0143 −0.0059 0.0127 | −1.71 | 4.358 | 17 |
| 29 | F 7 | −0.0104 −0.0117 −0.0125 | −0.82 | 11.021 | 30 |
| 30 | F 7 | −0.0162 0.0117 0.0000 | −0.44 | 12.711 | 41 |
| 31 | F 25 | −0.0143 −0.0059 0.0127 | 0.16 | 14.331 | 27 |
| 32 | F 25 | −0.0104 −0.0117 −0.0125 | −1.67 | 5.593 | 23 |
| 33 | F 25 | −0.0162 0.0117 0.0000 | −1.81 | 5.682 | 20 |
| 34 | F 37 | −0.0143 −0.0059 0.0127 | −0.82 | 7.944 | 19 |
| 35 | F 37 | −0.0104 −0.0117 −0.0125 | −1.30 | 6.542 | 17 |
| 36 | F 37 | −0.0162 0.0117 0.0000 | −1.47 | 5.615 | 33 |
| 37 | F 43 | −0.0143 −0.0059 0.0127 | −1.96 | 4.677 | 22 |
| 38 | F 43 | −0.0104 −0.0117 −0.0125 | −1.59 | 7.754 | 16 |
| 39 | F 43 | −0.0162 0.0117 0.0000 | −0.84 | 9.217 | 25 |
| 40 | Ca 61 | −0.0143 −0.0059 0.0127 | −0.99 | 8.928 | 23 |
| 41 | Ca 61 | −0.0104 −0.0117 −0.0125 | −0.62 | 10.028 | 22 |
| 42 | Ca 61 | −0.0162 0.0117 0.0000 | −0.86 | 10.198 | 20 |
| 43 | Ga 73 | −0.0143 −0.0059 0.0127 | 1.39 | 21.164 | 23 |
| 44 | Ga 73 | −0.0104 −0.0117 −0.0125 | 2.55 | 27.146 | 40 |
| 45 | Ga 73 | −0.0162 0.0117 0.0000 | 2.17 | 24.934 | 22 |
| 46 | Ga 79 | −0.0143 −0.0059 0.0127 | 0.16 | 18.304 | 31 |
| 47 | Ga 79 | −0.0104 −0.0117 −0.0125 | 2.51 | 26.077 | 17 |
| 48 | Ga 79 | −0.0162 0.0117 0.0000 | 2.78 | 27.879 | 18 |

Beyond their steps' own cost, the displaced supercells lie about 2.8 meV below the undisplaced one, or 0.033 meV/atom. The energies that are counted from it include that offset.

## The run that the report quotes

```
DAV:  12    -0.734348328015E+03   -0.42994E-04   -0.30402E-04 11848   0.417E-02    0.571E-02
DAV:  13    -0.734348338407E+03   -0.10392E-04   -0.37879E-05  8448   0.198E-02    0.565E-02
DAV:  14    -0.734348335759E+03    0.26488E-05   -0.41136E-06  5792   0.197E-02    0.612E-02
DAV:  15    -0.734348383831E+03   -0.48072E-04   -0.15819E-04 10304   0.126E-01    0.305E-02
DAV:  16    -0.734348430502E+03   -0.46671E-04   -0.33026E-05  7848   0.256E-02    0.272E-02
DAV:  17    -0.734348449022E+03   -0.18520E-04   -0.54410E-06  5904   0.169E-02    0.216E-02
DAV:  18    -0.734348448145E+03    0.87726E-06   -0.24168E-06  5368   0.124E-02
   1 F= -.73434845E+03 E0= -.73434845E+03  d E =-.432303E-38
```

```
  FREE ENERGIE OF THE ION-ELECTRON SYSTEM (eV)
  ---------------------------------------------------
  free  energy   TOTEN  =      -734.34844814 eV

  energy  without entropy=     -734.34844814  energy(sigma->0) =     -734.34844814
 POSITION                                       TOTAL-FORCE (eV/Angst)
 -----------------------------------------------------------------------------------
      1.64378      0.15357      0.80832         0.013732      0.002576     -0.001014
      6.09026     -3.03792      0.80707         0.009310     -0.004142      0.007776
      6.09026      3.34506      0.80707        -0.000246      0.001535     -0.003113
     10.53674      0.15357      0.80582         0.009301     -0.001926      0.004177
     10.53674      6.53655      0.80582         0.000305      0.000494      0.000056
     14.98323      3.34506      0.80457         0.014274     -0.001086      0.005973
      5.64539      0.15357      2.59908        -0.005596     -0.001235     -0.001251
     10.09187     -3.03792      2.59783        -0.012725      0.001521     -0.003415
     10.09187      3.34506      2.59783        -0.008895     -0.000824     -0.001975
     14.53836      0.15357      2.59658        -0.007638      0.001139     -0.003165
      8.85300      0.15357     -4.22072         0.002639     -0.006637     -0.001589
     13.29948     -3.03792     -4.22197        -0.185921      0.027035     -0.082361
     11.69568      3.03792     -0.81207         0.000085     -0.000386     -0.000423
     16.14216     -0.15357     -0.81332        -0.014315      0.001164     -0.006501
     16.14216      6.22941     -0.81332        -0.004247     -0.001233     -0.001672
     20.58864      3.03792     -0.81458        -0.014155      0.002281     -0.009238
      7.24919     -0.15357     -0.81082        -0.004197     -0.003392      0.001825
     11.69568     -3.34506     -0.81207        -0.000283      0.003233     -0.007109
      7.69406      3.03792     -2.60283        -0.152818      0.026893     -0.068009
     12.14055     -0.15357     -2.60408         0.018826     -0.007249      0.003007
     12.14055      6.22941     -2.60408         0.008075      0.000754      0.001092
     16.58703      3.03792     -2.60533         0.007558     -0.001227      0.002692
      8.93294      6.22941      4.21572         0.002895      0.001210      0.000919
     13.37942      3.03792      4.21447         0.010881     -0.001622      0.003441
      3.64458      2.70528      1.70370         0.001617      0.015515     -0.004814
      8.09107     -0.48621      1.70245        -0.000212      0.009970      0.002211
      8.09107      5.89677      1.70245        -0.001407      0.015031     -0.000347
     12.53755      2.70528      1.70120         0.001951      0.010959     -0.001808
      6.85219      2.70528     -5.11610        -0.029465      0.039707      0.027878
     11.29867     -0.48621     -5.11735         0.004956      0.007350     -0.000506
      9.69487      0.48621     -1.70745         0.004119     -0.018543      0.001505
     14.14135     -2.70528     -1.70870        -0.030948      0.014194      0.032818
     14.14135      3.67770     -1.70870         0.001187     -0.014800     -0.000096
     18.58784      0.48621     -1.70995        -0.001870     -0.010820      0.000763
     10.93375      3.67770      5.11110        -0.001091     -0.015881      0.004163
     15.38023      0.48621      5.10985         0.001060     -0.010386     -0.003543
     10.26969      4.51115     -3.21786         0.007173     -0.002070     -0.006070
     14.71617      1.31966     -3.21911         0.001632     -0.018215     -0.002070
      7.06208      4.51115      3.60194         0.002031     -0.008982     -0.004032
     11.50856      1.31966      3.60069         0.002229     -0.011036     -0.002818
      5.82320      1.31966     -3.21661        -0.011112      0.068956     -0.007863
     10.26969     -1.87183     -3.21786         0.008373     -0.014650     -0.004484
      9.12005      4.51115     -0.19704        -0.003518     -0.003907      0.007516
     13.56654      1.31966     -0.19829        -0.000376     -0.014338      0.000498
     13.56654      7.70264     -0.19829         0.000582     -0.012998     -0.004661
     18.01302      4.51115     -0.19954        -0.001575     -0.011913      0.008403
      4.67357      1.31966     -0.19579        -0.004332     -0.000679      0.003062
      9.12005     -1.87183     -0.19704        -0.001805     -0.012376      0.004421
     10.72386      1.87183     -3.60694         0.003931      0.004655      0.001693
     15.17034     -1.31966     -3.60819        -0.013775      0.092404     -0.002309
      7.51625      1.87183      3.21286        -0.002207      0.008389      0.003574
     11.96273     -1.31966      3.21161        -0.002434      0.009748      0.002249
     11.96273      5.06332      3.21161        -0.002697      0.001083      0.004222
     16.40922      1.87183      3.21036         0.002731      0.016671      0.000234
      4.21940     -1.31966      0.19329         0.003192      0.005670     -0.001321
      8.66588     -4.51115      0.19204         0.000688      0.017744     -0.002802
      8.66588      1.87183      0.19204         0.003440      0.006063      0.002536
     13.11237     -1.31966      0.19079         0.005487      0.005589     -0.010385
     13.11237      5.06332      0.19079         0.004756      0.004580     -0.005590
     17.55885      1.87183      0.18953         0.001617      0.015321      0.001350
      9.69487      2.89930     -1.70745        -0.034150      0.007923     -0.016798
     14.14135     -0.29219     -1.70870        -0.000262      0.037157      0.021528
     14.14135      6.09079     -1.70870        -0.002791      0.010379      0.003088
     18.58784      2.89930     -1.70995         0.004702      0.005893     -0.003386
      5.24839     -0.29219     -1.70620         0.011187      0.018840     -0.013148
      9.69487     -3.48368     -1.70745        -0.008311      0.005189      0.003152
      3.64458      0.29219      1.70370        -0.008415     -0.009477      0.003035
      8.09107     -2.89930      1.70245         0.011157      0.004014     -0.013170
      8.09107      3.48368      1.70245         0.004511     -0.009083     -0.003080
     12.53755      0.29219      1.70120        -0.002880     -0.004675      0.003384
     12.53755      6.67517      1.70120        -0.000441      0.022252      0.021297
     16.98403      3.48368      1.69995        -0.034459     -0.006793     -0.016924
      0.00000      0.00000      0.00000        -0.007253     -0.015828      0.033579
      4.44648     -3.19149     -0.00125        -0.005488      0.009594     -0.008315
      4.44648      3.19149     -0.00125        -0.007221     -0.015885      0.033502
      8.89297      0.00000     -0.00250        -0.005564      0.009351     -0.008066
      8.89297      6.38298     -0.00250         0.009996     -0.011045      0.000172
     13.33945      3.19149     -0.00375        -0.008346      0.007031     -0.000992
     14.92701     -3.17983     -3.41365         0.465919     -0.307126      0.073172
     10.49677     -0.00000     -3.41240        -0.022802      0.017013     -0.001212
      2.84268      3.19149      3.40865         0.000942     -0.008313      0.004345
      7.28916      0.00000      3.40740        -0.000789      0.007720     -0.001939
      7.28917      6.38298      3.40740         0.000871     -0.008585      0.004685
     11.73565      3.19149      3.40615        -0.000886      0.007572     -0.001608
 -----------------------------------------------------------------------------------
    total drift:                               -0.001923      0.002983     -0.000421
```

## Frequencies at the wave vectors that the supercell holds, in THz

(0.500, 0.000, 0.000): 0.65i 1.99 2.34 2.44 2.87 3.42 3.61 3.63 4.19 4.56 4.77 4.85 5.04 5.53 5.54 5.96 6.24 6.55 7.00 7.25 7.49 7.58 8.09 8.14 8.35 8.75 9.10 9.40 9.76 10.09 10.14 11.07 11.86 12.81 14.33 14.83 16.00 16.16 17.57 18.15 18.56 19.10

(0.000, 0.333, 0.333): 0.96 1.77 2.40 2.59 2.77 3.02 3.28 3.32 4.11 4.53 4.70 5.07 5.27 5.52 6.26 6.43 6.49 6.79 7.17 7.32 7.52 7.57 7.85 8.01 8.12 8.60 8.71 9.28 9.70 9.88 10.63 10.68 12.37 12.98 14.31 14.81 15.71 15.89 17.58 18.42 18.57 19.05

(0.500, 0.333, 0.333): 1.86 1.93 2.09 2.44 2.78 3.12 3.34 3.90 4.15 4.29 4.83 5.10 5.35 5.95 6.03 6.12 6.77 6.92 7.12 7.22 7.23 7.39 7.56 7.82 8.19 8.46 8.91 8.97 9.44 10.23 10.75 11.34 12.85 13.79 13.97 14.35 15.32 15.93 17.67 18.24 18.46 18.86

Further known sources of error: the phonons' missing dipole–dipole term.
